# Phonons of SnCl2 in DFT: LiSn2Pd2Cl9

Calculated with VASP (r²SCAN+rVV10) and phonopy.

## The displacements

| Run | Atom | Displacement (Å) | Energy above the undisplaced cell (meV) | Restoring force over displacement (eV/Å²) | Electronic steps |
| --- | --- | --- | --- | --- | --- |
| 1 | Sn 1 | 0.0134 0.0148 0.0000 | 0.61 | 3.186 | 13 |
| 2 | Sn 1 | −0.0129 0.0000 0.0153 | 1.14 | 4.482 | 12 |
| 3 | Cl 17 | 0.0134 0.0148 0.0000 | 0.55 | 2.493 | 13 |
| 4 | Cl 17 | −0.0129 0.0000 0.0153 | −0.15 | 2.405 | 15 |
| 5 | Cl 21 | 0.0134 0.0148 0.0000 | 1.13 | 3.165 | 13 |
| 6 | Cl 21 | −0.0129 0.0000 0.0153 | 1.36 | 3.422 | 13 |
| 7 | Sn 1 | −0.0134 −0.0148 0.0000 | 0.69 | 3.232 | 13 |
| 8 | Sn 1 | 0.0129 0.0000 −0.0153 | 0.72 | 4.792 | 14 |
| 9 | Cl 17 | −0.0134 −0.0148 0.0000 | 0.46 | 2.544 | 13 |
| 10 | Cl 17 | 0.0129 0.0000 −0.0153 | 1.10 | 2.375 | 12 |
| 11 | Cl 21 | −0.0134 −0.0148 0.0000 | 0.13 | 3.062 | 13 |
| 12 | Cl 21 | 0.0129 0.0000 −0.0153 | 0.02 | 3.489 | 13 |

## The run that the report quotes

```
DAV:   8    -0.631176307569E+03    0.36562E-03   -0.14487E-04   928   0.783E-02    0.135E-02
DAV:   9    -0.631176158181E+03    0.14939E-03   -0.32389E-05   816   0.354E-02    0.611E-03
DAV:  10    -0.631176124765E+03    0.33416E-04   -0.17486E-06   400   0.221E-02    0.290E-03
DAV:  11    -0.631176126975E+03   -0.22093E-05   -0.96279E-07   400   0.204E-02    0.941E-04
DAV:  12    -0.631176122851E+03    0.41233E-05   -0.87646E-07   400   0.139E-02    0.451E-04
DAV:  13    -0.631176120563E+03    0.22885E-05   -0.78776E-07   400   0.129E-02    0.485E-04
DAV:  14    -0.631176121837E+03   -0.12742E-05   -0.62183E-07   400   0.133E-02
   1 F= -.63117612E+03 E0= -.63117612E+03  d E =-.147612E-13
```

```
  FREE ENERGIE OF THE ION-ELECTRON SYSTEM (eV)
  ---------------------------------------------------
  free  energy   TOTEN  =      -631.17612184 eV

  energy  without entropy=     -631.17612184  energy(sigma->0) =     -631.17612184
 POSITION                                       TOTAL-FORCE (eV/Angst)
 -----------------------------------------------------------------------------------
      0.17780     14.06671      3.22780        -0.007919     -0.002461      0.039309
      0.17780      9.73849      3.22780        -0.004521      0.000293      0.036221
      0.17780      5.41027      3.22780        -0.004521     -0.000293      0.036221
     -7.65022      9.73849      3.22780        -0.007919      0.002461      0.039309
     -2.79388      5.41027      5.36250        -0.036862      0.000325     -0.075207
    -10.62191      9.73849      5.36250        -0.039905      0.000133     -0.071105
     -2.79388     14.06671      5.36250        -0.039905     -0.000133     -0.071105
     -2.79388      9.73849      5.36250        -0.036862     -0.000325     -0.075207
     -3.73621      5.41027      1.41733         0.002711     -0.003096     -0.039349
      4.09181      9.73849      1.41733        -0.007442      0.001429     -0.035370
     -3.73621     14.06671      1.41733        -0.007442     -0.001429     -0.035370
     -3.73621      9.73849      1.41733         0.002711      0.003096     -0.039349
     -0.17780      7.57438      6.06246         0.006805      0.000000     -0.034791
     -8.00582     11.90260      6.06246         0.004492      0.001700     -0.035199
     -8.00582      7.57438      6.06246         0.004073      0.000000     -0.033342
     -8.00582      3.24616      6.06246         0.004492     -0.001700     -0.035199
     -5.03414      7.57438      3.92775         0.036722     -0.000000      0.077941
     -5.03414      3.24616      3.92775         0.038051     -0.002126      0.074347
      2.79388      7.57438      3.92775         0.037390     -0.000000      0.075507
     -5.03414     11.90260      3.92775         0.038051      0.002126      0.074347
     -1.12013      7.57438      0.71738         0.035093     -0.000000     -0.075872
     -1.12013      3.24616      0.71738         0.037476      0.005957     -0.077082
     -1.12013     16.23081      0.71738         0.031893     -0.000000     -0.080981
     -1.12013     11.90260      0.71738         0.037476     -0.005957     -0.077082
     -6.70789      5.41027      8.57288        -0.039986     -0.000427      0.074990
     -6.70789      1.08205      8.57288        -0.039773      0.009892      0.062683
     -6.70789     14.06671      8.57288        -0.039773     -0.009892      0.062683
     -6.70789      9.73849      8.57288        -0.039986      0.000427      0.074990
     -4.09181      7.57438      7.87293         0.004075      0.000000      0.036008
     -4.09181      3.24616      7.87293         0.005678     -0.002660      0.035218
    -11.91983      7.57438      7.87293         0.034479     -0.000000     -0.022004
     -4.09181     11.90260      7.87293         0.005678      0.002660      0.035218
     -5.70560      7.57438      0.64989        -0.048764     -0.000000      0.072197
      2.10953     11.90260      0.66518         0.001156     -0.001172     -0.009458
      2.10953      7.57438      0.66518         0.005681     -0.000000     -0.011870
      2.10953      3.24616      0.66518         0.001156      0.001172     -0.009458
     -9.93756     14.06671      8.62508         0.000091      0.010257      0.014004
     -9.93756      9.73849      8.62508         0.011085      0.017265      0.016672
     -9.93756      5.41027      8.62508         0.011085     -0.017265      0.016672
     -2.10953      9.73849      8.62508         0.000091     -0.010257      0.014004
     -6.02355      5.41027      5.31031        -0.001786      0.006192     -0.017035
      1.80448      9.73849      5.31031        -0.004716      0.004245     -0.014622
     -6.02355     14.06671      5.31031        -0.004716     -0.004245     -0.014622
     -6.02355      9.73849      5.31031        -0.001786     -0.006192     -0.017035
     -1.80448      7.57438      3.97995        -0.002539      0.000000      0.013125
     -1.80448      3.24616      3.97995         0.005126     -0.001834      0.011420
     -9.63250      7.57438      3.97995         0.009178      0.000000      0.003207
     -1.80448     11.90260      3.97995         0.005126      0.001834      0.011420
 -----------------------------------------------------------------------------------
    total drift:                               -0.000038      0.000075      0.000592
```

## Frequencies at the wave vectors that the supercell holds, in THz

(−0.250, 0.500, 0.500): 0.91 0.91 1.36 1.36 1.46 1.46 1.61 1.61 2.06 2.06 2.18 2.18 2.66 2.66 2.73 2.73 3.35 3.35 3.80 3.80 4.30 4.30 4.61 4.61 4.84 4.84 5.02 5.02 5.20 5.20 6.03 6.03 6.46 6.46 7.13 7.13

(0.500, 0.000, 0.000): 1.00 1.00 1.16 1.16 1.52 1.52 1.97 1.97 2.09 2.09 2.35 2.35 2.75 2.75 2.77 2.77 3.52 3.52 3.78 3.78 4.36 4.36 4.55 4.55 4.63 4.63 4.82 4.82 4.97 4.97 5.85 5.85 6.58 6.58 6.70 6.70

Further known sources of error: the mesh of k-points or wave vectors.
